# Thermal expansion and heat capacity: KV12Ag2Au9O36, polymorph S374

The nominal charges in KV12Ag2Au9O36 are K +1, V +5, Ag +1, Au +1 and O -2.

Thermal expansion and heat capacity of polymorph S374, from harmonic phonons in the learned potential
| At 300 K | Value | Error bar | The bar covers |
| --- | --- | --- | --- |
| Volume expansion, first order (10⁻⁶/K) | 41.9 | ±8.4 | supercell, mesh and strain; the two theories |
| Volume expansion, quasi-harmonic over volume (10⁻⁶/K) | 50.2 | ±8.3 | the two theories; the fit's range |
| Grüneisen parameter, αBV/Cv | 0.57 | ±0.11 | supercell, mesh and strain; the two theories |
| Cp (J/(K mol of atoms)) | 19.11 | ±0.04 | supercell, mesh and strain; the expansion's bar |
| Vibrational entropy (J/(K mol of atoms)) | 25.98 | ±0.02 | supercell, mesh and strain |
| Static bulk modulus (GPa) | 28.4 | ±0.7 | supercell, mesh and strain |
| Bulk modulus, quasi-harmonic over volume (GPa) | 27.2 | ±0.2 | the fit's range |
| Cp (J/(g K)) | 0.357 | ±0.001 | supercell, mesh and strain; the expansion's bar |
| Debye temperature of the hot limit, from the mean square frequency (K) | 863 | not calculated | nothing |

Linear expansion of S374 at 300 K, to first order (10⁻⁶/K)
| Run | Along a | Along b | Along c | Least principal value | Middle | Greatest |
| --- | --- | --- | --- | --- | --- | --- |
| Main | 51.7 | 7.2 | −3.5 | −6.9 | −3.8 | 52.6 |
| Repeated with other settings | 47.4 | 8.3 | −3.4 | −9.0 | −2.7 | 52.1 |

Against temperature
| T (K) | Volume expansion, first order (10⁻⁶/K) | Volume expansion, quasi-harmonic over volume (10⁻⁶/K) | Cp, first order (J/(g K)) | Bulk modulus, quasi-harmonic over volume (GPa) |
| --- | --- | --- | --- | --- |
| 100 | 34.1 | 43.6 | 0.197 | 27.2 |
| 200 | 39.8 | 49.3 | 0.299 | 27.2 |
| 300 | 41.9 | 50.2 | 0.357 | 27.2 |
| 400 | 42.9 | 49.6 | 0.393 | 27.3 |
| 600 | 43.8 | 47.1 | 0.431 | 27.6 |

Sources of the error bar on the first-order volume expansion of S374, added in quadrature
| Source | Arithmetic | Change (10⁻⁶/K) |
| --- | --- | --- |
| supercell, mesh and strain | 40.40 − 41.86 | −1.46 |
| the two theories | 50.17 − 41.86 | 8.31 |

Limits and warnings
No bar covers anharmonicity beyond the quasi-harmonic level or the functional's error.
In S374 55% of the rms force at 600 K isn't harmonic, so its values at that temperature and above are rough.
For Ag in S374 66% of the rms force isn't harmonic at 300 K, so that element's motion is rough from there.
No separate long-range electric term is added to the phonons, so the splitting of longitudinal from transverse optical modes is missing at Γ and rough near it.
Values above room temperature assume that the phase survives.

Wall time and hardware
The relaxation and the phonons at rest, under strain and at each volume, with their tests, in the learned potential, for S374 (60 atoms in the cell): 207 s on one H100 and 20 CPU cores, both shared with up to five other calculations.


The quasi-harmonic bulk modulus rises on warming here, which is suspect. The scan over volume keeps the shape of least static
  energy at each volume, and not that of least free energy. In another structure, where that was tested by freeing all six
  strains, it had left the expansion above 300 K too low. So the quasi-harmonic values are rough, most of all when hot.